# A shear to the peak of the stress for F3-1: Ru5W3O20

Its self-consistent runs, the preliminary ones and those for corrections included. Energies and band edges depend on the cutoff and k-points, and different programs and functionals share no zero
| Program | Functional | Cutoff (eV) | Cell | Å³/atom | k-points | Energy (eV) | Pressure (GPa) | Largest force (eV/Å) |
| --- | --- | --- | --- | --- | --- | --- | --- | --- |
| Our DFT code | r2scan+rvv10 (spin) | 500 | Ru5W3O20 | 10.956 | 16 | −71987.73701 | −0.348 | 0.1807 |
| Our DFT code | r2scan+rvv10 (spin) | 500 | Ru5W3O20 | 10.949 | 26 | −71987.73933 | 0.002 | 0.0074 |
| Our DFT code | r2scan+rvv10 (spin) | 500 | Ru5W3O20 | 10.949 | 64 | −71987.73916 | 0.002 | 0.0086 |
| Our DFT code | r2scan+rvv10 (spin) | 500 | Ru5W3O20 | 10.949 | 46 | −71987.73909 | 0.002 | 0.0086 |
| Our DFT code | r2scan+rvv10 (spin) | 500 | Ru5W3O20 | 10.949 | 58 | −71987.72689 | 0.001 | 0.0004 |
| Our DFT code | r2scan+rvv10 (spin) | 500 | Ru5W3O20 | 11.059 | 58 | −71987.70295 | −1.655 | 0.0021 |
| Our DFT code | r2scan+rvv10 (spin) | 500 | Ru5W3O20 | 11.059 | 58 | −71987.69981 | −1.864 | 0.0011 |
| Our DFT code | r2scan+rvv10 (spin) | 500 | Ru5W3O20 | 11.059 | 58 | −71987.70094 | −1.688 | 0.0006 |
| Our DFT code | r2scan+rvv10 (spin) | 500 | Ru5W3O20 | 10.949 | 58 | −71987.71010 | 0.053 | 0.0013 |
| Our DFT code | r2scan+rvv10 (spin) | 500 | Ru5W3O20 | 10.949 | 58 | −71987.71540 | 0.004 | 0.0020 |
| Our DFT code | r2scan+rvv10 (spin) | 500 | Ru5W3O20 | 10.949 | 58 | −71987.72689 | −0.002 | 0.0017 |
| Our DFT code | r2scan+rvv10 (spin) | 500 | Ru5W3O20 | 10.950 | 58 | −71987.54316 | 0.059 | 0.0006 |
| Our DFT code | r2scan+rvv10 (spin) | 500 | Ru5W3O20 | 10.953 | 58 | −71987.54319 | −0.001 | 0.0022 |
| Our DFT code | r2scan+rvv10 (spin) | 500 | Ru5W3O20 | 10.959 | 58 | −71986.95475 | 0.146 | 0.0096 |
| Our DFT code | r2scan+rvv10 (spin) | 500 | Ru5W3O20 | 10.968 | 58 | −71986.95476 | −0.002 | 0.0074 |
| Our DFT code | r2scan+rvv10 (spin) | 500 | Ru5W3O20 | 10.982 | 58 | −71985.97759 | 0.217 | 0.0059 |
| Our DFT code | r2scan+rvv10 (spin) | 500 | Ru5W3O20 | 10.995 | 58 | −71985.97658 | 0.015 | 0.0116 |
| Our DFT code | r2scan+rvv10 (spin) | 500 | Ru5W3O20 | 11.023 | 58 | −71984.63281 | 0.324 | 0.0076 |
| Our DFT code | r2scan+rvv10 (spin) | 500 | Ru5W3O20 | 11.045 | 58 | −71984.63335 | 0.002 | 0.0037 |
| Our DFT code | r2scan+rvv10 (spin) | 500 | Ru5W3O20 | 11.094 | 58 | −71983.00757 | 0.288 | 0.0071 |
| Our DFT code | r2scan+rvv10 (spin) | 500 | Ru5W3O20 | 11.119 | 58 | −71983.01580 | −0.065 | 0.0049 |
| Our DFT code | r2scan+rvv10 (spin) | 500 | Ru5W3O20 | 11.121 | 58 | −71983.02353 | −0.097 | 0.0078 |
| Our DFT code | r2scan+rvv10 (spin) | 500 | Ru5W3O20 | 11.197 | 58 | −71981.38465 | 0.231 | 0.0052 |
| Our DFT code | r2scan+rvv10 (spin) | 500 | Ru5W3O20 | 11.210 | 58 | −71981.46248 | −0.155 | 0.0116 |
| Our DFT code | r2scan+rvv10 (spin) | 500 | Ru5W3O20 | 11.190 | 58 | −71981.48383 | −0.193 | 0.0054 |
| Our DFT code | r2scan+rvv10 (spin) | 500 | Ru5W3O20 | 11.157 | 58 | −71981.59801 | 1.126 | 0.0052 |
| Our DFT code | r2scan+rvv10 (spin) | 500 | Ru5W3O20 | 11.118 | 58 | −71981.84267 | 1.127 | 0.0076 |
| Our DFT code | r2scan+rvv10 (spin) | 500 | Ru5W3O20 | 11.079 | 58 | −71982.14421 | 2.271 | 0.0113 |
| Our DFT code | r2scan+rvv10 (spin) | 500 | Ru5W3O20 | 11.079 | 121 | −71982.14383 | 2.271 | 0.0119 |
| Our DFT code | r2scan+rvv10 (spin) | 500 | Ru5W3O20 | 11.040 | 121 | −71982.39334 | 2.778 | 0.0105 |
| Our DFT code | r2scan+rvv10 (spin) | 500 | Ru5W3O20 | 11.057 | 121 | −71984.97640 | −0.866 | 0.0060 |
| Our DFT code | r2scan+rvv10 (spin) | 500 | Ru5W3O20 | 11.054 | 121 | −71985.25630 | −0.693 | 0.0071 |
| Our DFT code | r2scan+rvv10 (spin) | 500 | Ru5W3O20 | 10.989 | 121 | −71985.45052 | 0.304 | 0.0105 |
| Our DFT code | r2scan+rvv10 (spin) | 500 | Ru5W3O20 | 11.007 | 121 | −71985.45684 | 0.168 | 0.0094 |
| Our DFT code | r2scan+rvv10 (spin) | 500 | Ru5W3O20 | 11.019 | 121 | −71985.45821 | 0.089 | 0.0057 |
| Our DFT code | r2scan+rvv10 (spin) | 500 | Ru5W3O20 | 11.029 | 121 | −71985.45899 | 0.029 | 0.0080 |
| Our DFT code | r2scan+rvv10 (spin) | 500 | Ru5W3O20 | 11.083 | 58 | −71983.84944 | −0.092 | 0.0092 |
| Our DFT code | r2scan+rvv10 (spin) | 500 | Ru5W3O20 | 11.075 | 58 | −71983.84908 | 0.024 | 0.0068 |
| Our DFT code | r2scan+rvv10 (spin) | 500 | Ru5W3O20 | 11.159 | 58 | −71982.19710 | 0.039 | 0.0097 |
| Our DFT code | r2scan+rvv10 (spin) | 500 | Ru5W3O20 | 11.161 | 58 | −71982.22519 | −0.025 | 0.0102 |
| Our DFT code | r2scan+rvv10 (spin) | 500 | Ru5W3O20 | 11.158 | 58 | −71982.22663 | 0.004 | 0.0090 |
| Our DFT code | r2scan+rvv10 (spin) | 500 | Ru5W3O20 | 11.139 | 58 | −71982.62152 | −0.062 | 0.0095 |
